# Thermal conductivity of the lattice: Tl4Bi3Sb13, polymorph F2 (part 2 of 2)

Calculated in a learned interatomic potential, except where DFT or a functional is named.

Tl4Bi3Sb13 is treated as an alloy, with no charges.

## Ordering F2-48

### Widths

A mode decays into two others, or merges with one, at a rate given by the golden rule, and its width is that rate over 2π. The sum runs over a mesh of 78 wave vectors, of which 28 are distinct, with tetrahedra for the conservation of energy. Natural isotopes add a width that doesn't depend on temperature. Widths here are full widths in THz, and a lifetime is τ = 1/(2π × width). These are the optical modes at Γ. The rule fails for a mode that is wider than its frequency, and overstates the isotopes' width in a flat branch.

| Mode | THz | Width at 100 K | 300 K | 600 K | From isotopes | Lifetime at 300 K (ps) |
| --- | --- | --- | --- | --- | --- | --- |
| 4 | 0.27 | 0.0689 | 0.2081 | overdamped | 0.0000 | 0.765 |
| 5 | 0.32 | 0.0360 | 0.1091 | 0.2185 | 0.0000 | 1.46 |
| 6 | 0.36 | 0.0107 | 0.0331 | 0.0664 | 0.0000 | 4.81 |
| 7 | 0.40 | 0.0382 | 0.1161 | 0.2325 | 0.0000 | 1.37 |
| 8 | 0.42 | 0.0426 | 0.1292 | 0.2587 | 0.0000 | 1.23 |
| 9 | 0.45 | 0.0134 | 0.0414 | 0.0831 | 0.0000 | 3.84 |
| 10 | 0.53 | 0.0224 | 0.0682 | 0.1366 | 0.0000 | 2.33 |
| 11 | 0.58 | 0.0150 | 0.0456 | 0.0914 | 0.0000 | 3.49 |
| 12 | 0.61 | 0.0822 | 0.2489 | 0.4983 | 0.0000 | 0.639 |
| 13 | 0.63 | 0.0387 | 0.1179 | 0.2362 | 0.0000 | 1.35 |
| 14 | 0.65 | 0.1438 | 0.4340 | overdamped | 0.0000 | 0.367 |
| 15 | 0.68 | 0.0581 | 0.1760 | 0.3523 | 0.0000 | 0.904 |
| 16 | 0.70 | 0.0344 | 0.1047 | 0.2098 | 0.0000 | 1.52 |
| 17 | 0.75 | 0.0512 | 0.1557 | 0.3118 | 0.0000 | 1.02 |
| 18 | 0.75 | 0.0580 | 0.1755 | 0.3514 | 0.0000 | 0.907 |
| 19 | 0.79 | 0.0507 | 0.1545 | 0.3095 | 0.0000 | 1.03 |
| 20 | 0.83 | 0.0979 | 0.2962 | 0.5929 | 0.0000 | 0.537 |
| 21 | 0.90 | 0.0962 | 0.2908 | 0.5821 | 0.0000 | 0.547 |
| 22 | 0.93 | 0.0234 | 0.0719 | 0.1441 | 0.0000 | 2.21 |
| 23 | 0.95 | 0.0432 | 0.1312 | 0.2627 | 0.0000 | 1.21 |
| 24 | 1.00 | 0.0347 | 0.1059 | 0.2121 | 0.0000 | 1.50 |
| 25 | 1.01 | 0.0582 | 0.1764 | 0.3532 | 0.0000 | 0.902 |
| 26 | 1.03 | 0.0695 | 0.2105 | 0.4214 | 0.0000 | 0.756 |
| 27 | 1.09 | 0.0540 | 0.1640 | 0.3284 | 0.0000 | 0.970 |
| 28 | 1.11 | 0.0982 | 0.2959 | 0.5921 | 0.0000 | 0.538 |
| 29 | 1.13 | 0.0111 | 0.0340 | 0.0682 | 0.0000 | 4.68 |
| 30 | 1.14 | 0.0183 | 0.0559 | 0.1119 | 0.0000 | 2.85 |
| 31 | 1.14 | 0.0505 | 0.1529 | 0.3060 | 0.0000 | 1.04 |
| 32 | 1.16 | 0.0520 | 0.1578 | 0.3160 | 0.0000 | 1.01 |
| 33 | 1.18 | 0.0511 | 0.1556 | 0.3116 | 0.0001 | 1.02 |
| 34 | 1.19 | 0.0806 | 0.2434 | 0.4871 | 0.0000 | 0.654 |
| 35 | 1.21 | 0.0347 | 0.1056 | 0.2115 | 0.0000 | 1.51 |
| 36 | 1.22 | 0.0179 | 0.0547 | 0.1096 | 0.0000 | 2.91 |
| 37 | 1.22 | 0.0296 | 0.0901 | 0.1803 | 0.0000 | 1.77 |
| 38 | 1.25 | 0.0769 | 0.2325 | 0.4654 | 0.0000 | 0.684 |
| 39 | 1.27 | 0.0252 | 0.0766 | 0.1533 | 0.0000 | 2.08 |
| 40 | 1.29 | 0.0389 | 0.1182 | 0.2368 | 0.0000 | 1.35 |
| 41 | 1.30 | 0.0279 | 0.0850 | 0.1703 | 0.0001 | 1.87 |
| 42 | 1.31 | 0.0459 | 0.1397 | 0.2797 | 0.0000 | 1.14 |
| 43 | 1.34 | 0.0568 | 0.1723 | 0.3449 | 0.0001 | 0.924 |
| 44 | 1.34 | 0.0532 | 0.1612 | 0.3228 | 0.0001 | 0.987 |
| 45 | 1.38 | 0.0573 | 0.1736 | 0.3475 | 0.0000 | 0.917 |
| 46 | 1.38 | 0.0384 | 0.1170 | 0.2343 | 0.0000 | 1.36 |
| 47 | 1.41 | 0.0220 | 0.0672 | 0.1346 | 0.0001 | 2.37 |
| 48 | 1.41 | 0.1000 | 0.3013 | 0.6029 | 0.0000 | 0.528 |
| 49 | 1.41 | 0.0430 | 0.1306 | 0.2615 | 0.0000 | 1.22 |
| 50 | 1.45 | 0.0582 | 0.1765 | 0.3533 | 0.0000 | 0.902 |
| 51 | 1.46 | 0.0425 | 0.1295 | 0.2595 | 0.0001 | 1.23 |
| 52 | 1.48 | 0.0467 | 0.1412 | 0.2826 | 0.0001 | 1.13 |
| 53 | 1.52 | 0.0865 | 0.2611 | 0.5224 | 0.0000 | 0.610 |
| 54 | 1.52 | 0.0425 | 0.1298 | 0.2600 | 0.0000 | 1.23 |
| 55 | 1.53 | 0.0117 | 0.0363 | 0.0729 | 0.0001 | 4.38 |
| 56 | 1.54 | 0.0258 | 0.0791 | 0.1585 | 0.0001 | 2.01 |
| 57 | 1.54 | 0.0305 | 0.0925 | 0.1852 | 0.0001 | 1.72 |
| 58 | 1.56 | 0.0468 | 0.1417 | 0.2837 | 0.0000 | 1.12 |
| 59 | 1.59 | 0.0178 | 0.0552 | 0.1108 | 0.0001 | 2.88 |
| 60 | 1.59 | 0.0514 | 0.1555 | 0.3112 | 0.0001 | 1.02 |
| 61 | 1.60 | 0.0367 | 0.1118 | 0.2239 | 0.0001 | 1.42 |
| 62 | 1.63 | 0.0431 | 0.1307 | 0.2617 | 0.0001 | 1.22 |
| 63 | 1.64 | 0.0628 | 0.1909 | 0.3822 | 0.0000 | 0.834 |
| 64 | 1.68 | 0.0510 | 0.1539 | 0.3080 | 0.0001 | 1.03 |
| 65 | 1.69 | 0.0422 | 0.1278 | 0.2558 | 0.0001 | 1.24 |
| 66 | 1.70 | 0.0618 | 0.1863 | 0.3728 | 0.0001 | 0.854 |
| 67 | 1.71 | 0.0568 | 0.1719 | 0.3440 | 0.0001 | 0.926 |
| 68 | 1.74 | 0.0446 | 0.1351 | 0.2705 | 0.0001 | 1.18 |
| 69 | 1.76 | 0.0424 | 0.1286 | 0.2575 | 0.0001 | 1.24 |
| 70 | 1.77 | 0.0877 | 0.2641 | 0.5285 | 0.0001 | 0.602 |
| 71 | 1.80 | 0.0422 | 0.1275 | 0.2552 | 0.0001 | 1.25 |
| 72 | 1.82 | 0.0436 | 0.1324 | 0.2651 | 0.0001 | 1.20 |
| 73 | 1.83 | 0.0381 | 0.1165 | 0.2335 | 0.0002 | 1.36 |
| 74 | 1.85 | 0.0426 | 0.1295 | 0.2593 | 0.0001 | 1.23 |
| 75 | 1.85 | 0.0599 | 0.1806 | 0.3614 | 0.0001 | 0.881 |
| 76 | 1.86 | 0.0278 | 0.0861 | 0.1728 | 0.0002 | 1.84 |
| 77 | 1.88 | 0.0678 | 0.2039 | 0.4079 | 0.0001 | 0.780 |
| 78 | 1.88 | 0.0282 | 0.0871 | 0.1747 | 0.0001 | 1.83 |
| 79 | 1.89 | 0.0290 | 0.0890 | 0.1784 | 0.0001 | 1.79 |
| 80 | 1.92 | 0.0502 | 0.1526 | 0.3056 | 0.0001 | 1.04 |
| 81 | 1.94 | 0.0182 | 0.0568 | 0.1140 | 0.0001 | 2.80 |
| 82 | 1.94 | 0.0263 | 0.0811 | 0.1626 | 0.0001 | 1.96 |
| 83 | 1.95 | 0.0310 | 0.0947 | 0.1899 | 0.0001 | 1.68 |
| 84 | 1.97 | 0.0408 | 0.1241 | 0.2486 | 0.0001 | 1.28 |
| 85 | 2.00 | 0.0678 | 0.2035 | 0.4071 | 0.0001 | 0.782 |
| 86 | 2.01 | 0.0500 | 0.1501 | 0.3003 | 0.0000 | 1.06 |
| 87 | 2.03 | 0.0343 | 0.1052 | 0.2109 | 0.0001 | 1.51 |
| 88 | 2.05 | 0.0577 | 0.1739 | 0.3480 | 0.0001 | 0.915 |
| 89 | 2.07 | 0.0375 | 0.1149 | 0.2302 | 0.0001 | 1.38 |
| 90 | 2.10 | 0.0738 | 0.2213 | 0.4427 | 0.0001 | 0.719 |
| 91 | 2.13 | 0.0945 | 0.2830 | 0.5659 | 0.0001 | 0.562 |
| 92 | 2.13 | 0.0593 | 0.1786 | 0.3573 | 0.0001 | 0.891 |
| 93 | 2.15 | 0.0130 | 0.0420 | 0.0847 | 0.0001 | 3.78 |
| 94 | 2.17 | 0.0644 | 0.1939 | 0.3879 | 0.0002 | 0.820 |
| 95 | 2.17 | 0.0147 | 0.0474 | 0.0955 | 0.0001 | 3.35 |
| 96 | 2.19 | 0.0504 | 0.1520 | 0.3043 | 0.0001 | 1.05 |
| 97 | 2.23 | 0.0696 | 0.2078 | 0.4154 | 0.0002 | 0.765 |
| 98 | 2.27 | 0.0575 | 0.1722 | 0.3444 | 0.0002 | 0.923 |
| 99 | 2.30 | 0.1114 | 0.3299 | 0.6590 | 0.0001 | 0.482 |
| 100 | 2.31 | 0.0993 | 0.2941 | 0.5875 | 0.0001 | 0.541 |
| 101 | 2.33 | 0.0719 | 0.2139 | 0.4275 | 0.0001 | 0.744 |
| 102 | 2.37 | 0.0420 | 0.1265 | 0.2532 | 0.0003 | 1.26 |
| 103 | 2.39 | 0.0354 | 0.1072 | 0.2147 | 0.0002 | 1.48 |
| 104 | 2.45 | 0.0478 | 0.1436 | 0.2873 | 0.0002 | 1.11 |
| 105 | 2.47 | 0.0326 | 0.0979 | 0.1958 | 0.0002 | 1.62 |
| 106 | 2.49 | 0.0647 | 0.1919 | 0.3835 | 0.0001 | 0.829 |
| 107 | 2.54 | 0.0398 | 0.1188 | 0.2374 | 0.0002 | 1.34 |
| 108 | 2.58 | 0.0366 | 0.1089 | 0.2178 | 0.0002 | 1.46 |
| 109 | 2.61 | 0.0616 | 0.1840 | 0.3678 | 0.0016 | 0.858 |
| 110 | 2.62 | 0.1532 | 0.4533 | 0.9055 | 0.0025 | 0.349 |
| 111 | 2.63 | 0.0674 | 0.1998 | 0.3992 | 0.0006 | 0.794 |
| 112 | 2.65 | 0.0188 | 0.0572 | 0.1145 | 0.0002 | 2.78 |
| 113 | 2.71 | 0.0581 | 0.1718 | 0.3432 | 0.0003 | 0.924 |
| 114 | 2.74 | 0.0239 | 0.0723 | 0.1447 | 0.0002 | 2.20 |
| 115 | 2.75 | 0.0176 | 0.0535 | 0.1072 | 0.0002 | 2.96 |
| 116 | 2.79 | 0.0961 | 0.2833 | 0.5657 | 0.0003 | 0.561 |
| 117 | 3.09 | 0.0275 | 0.0828 | 0.1656 | 0.0000 | 1.92 |
| 118 | 3.11 | 0.0191 | 0.0575 | 0.1150 | 0.0000 | 2.77 |
| 119 | 3.18 | 0.0908 | 0.2656 | 0.5300 | 0.0012 | 0.597 |
| 120 | 3.30 | 0.0183 | 0.0545 | 0.1089 | 0.0003 | 2.91 |
| 121 | 3.32 | 0.0215 | 0.0634 | 0.1266 | 0.0000 | 2.51 |
| 122 | 3.45 | 0.0189 | 0.0554 | 0.1105 | 0.0033 | 2.71 |
| 123 | 3.46 | 0.0136 | 0.0400 | 0.0798 | 0.0003 | 3.95 |
| 124 | 3.53 | 0.0150 | 0.0439 | 0.0875 | 0.0003 | 3.60 |
| 125 | 3.59 | 0.0176 | 0.0513 | 0.1024 | 0.0001 | 3.10 |
| 126 | 3.59 | 0.0275 | 0.0802 | 0.1599 | 0.0003 | 1.98 |
| 127 | 3.62 | 0.0143 | 0.0415 | 0.0827 | 0.0005 | 3.79 |
| 128 | 3.65 | 0.0179 | 0.0514 | 0.1023 | 0.0003 | 3.08 |
| 129 | 3.67 | 0.0127 | 0.0369 | 0.0737 | 0.0004 | 4.26 |
| 130 | 3.69 | 0.0209 | 0.0604 | 0.1205 | 0.0002 | 2.62 |
| 131 | 3.75 | 0.0109 | 0.0314 | 0.0627 | 0.0018 | 4.78 |
| 132 | 3.79 | 0.0196 | 0.0558 | 0.1110 | 0.0008 | 2.81 |
| 133 | 3.81 | 0.0124 | 0.0359 | 0.0716 | 0.0012 | 4.28 |
| 134 | 3.83 | 0.0141 | 0.0402 | 0.0799 | 0.0010 | 3.87 |
| 135 | 3.88 | 0.0117 | 0.0335 | 0.0667 | 0.0008 | 4.64 |
| 136 | 3.89 | 0.0189 | 0.0541 | 0.1077 | 0.0012 | 2.88 |
| 137 | 3.92 | 0.0123 | 0.0350 | 0.0697 | 0.0010 | 4.42 |
| 138 | 3.92 | 0.0089 | 0.0256 | 0.0509 | 0.0012 | 5.94 |
| 139 | 3.93 | 0.0162 | 0.0461 | 0.0918 | 0.0008 | 3.39 |
| 140 | 3.95 | 0.0088 | 0.0252 | 0.0502 | 0.0039 | 5.46 |
| 141 | 3.97 | 0.0141 | 0.0402 | 0.0800 | 0.0013 | 3.84 |
| 142 | 4.01 | 0.0174 | 0.0493 | 0.0982 | 0.0014 | 3.14 |
| 143 | 4.02 | 0.0108 | 0.0307 | 0.0611 | 0.0015 | 4.95 |
| 144 | 4.04 | 0.0107 | 0.0306 | 0.0609 | 0.0016 | 4.95 |
| 145 | 4.05 | 0.0128 | 0.0365 | 0.0726 | 0.0008 | 4.27 |
| 146 | 4.08 | 0.0158 | 0.0448 | 0.0890 | 0.0015 | 3.44 |
| 147 | 4.11 | 0.0143 | 0.0405 | 0.0804 | 0.0012 | 3.82 |
| 148 | 4.12 | 0.0108 | 0.0306 | 0.0608 | 0.0020 | 4.89 |
| 149 | 4.14 | 0.0200 | 0.0565 | 0.1122 | 0.0014 | 2.75 |
| 150 | 4.15 | 0.0080 | 0.0228 | 0.0454 | 0.0023 | 6.34 |
| 151 | 4.17 | 0.0130 | 0.0368 | 0.0732 | 0.0015 | 4.15 |
| 152 | 4.20 | 0.0166 | 0.0468 | 0.0930 | 0.0014 | 3.30 |
| 153 | 4.20 | 0.0095 | 0.0269 | 0.0535 | 0.0015 | 5.61 |
| 154 | 4.21 | 0.0179 | 0.0503 | 0.1000 | 0.0011 | 3.09 |
| 155 | 4.24 | 0.0156 | 0.0441 | 0.0878 | 0.0015 | 3.48 |
| 156 | 4.25 | 0.0117 | 0.0329 | 0.0654 | 0.0015 | 4.62 |
| 157 | 4.25 | 0.0152 | 0.0427 | 0.0849 | 0.0018 | 3.57 |
| 158 | 4.27 | 0.0202 | 0.0567 | 0.1126 | 0.0013 | 2.75 |
| 159 | 4.29 | 0.0097 | 0.0272 | 0.0540 | 0.0020 | 5.46 |
| 160 | 4.30 | 0.0141 | 0.0395 | 0.0785 | 0.0015 | 3.88 |
| 161 | 4.34 | 0.0111 | 0.0311 | 0.0618 | 0.0009 | 4.97 |
| 162 | 4.34 | 0.0124 | 0.0347 | 0.0690 | 0.0009 | 4.47 |
| 163 | 4.37 | 0.0112 | 0.0314 | 0.0624 | 0.0011 | 4.89 |
| 164 | 4.39 | 0.0148 | 0.0417 | 0.0829 | 0.0018 | 3.66 |
| 165 | 4.43 | 0.0184 | 0.0517 | 0.1027 | 0.0009 | 3.02 |
| 166 | 4.47 | 0.0161 | 0.0452 | 0.0897 | 0.0008 | 3.46 |
| 167 | 4.48 | 0.0208 | 0.0584 | 0.1159 | 0.0010 | 2.68 |
| 168 | 4.49 | 0.0098 | 0.0274 | 0.0545 | 0.0005 | 5.69 |
| 169 | 4.49 | 0.0092 | 0.0256 | 0.0509 | 0.0006 | 6.07 |
| 170 | 4.54 | 0.0124 | 0.0349 | 0.0694 | 0.0007 | 4.47 |
| 171 | 4.58 | 0.0162 | 0.0454 | 0.0903 | 0.0006 | 3.46 |
| 172 | 4.62 | 0.0136 | 0.0380 | 0.0754 | 0.0007 | 4.11 |
| 173 | 4.62 | 0.0126 | 0.0353 | 0.0701 | 0.0005 | 4.45 |
| 174 | 4.70 | 0.0173 | 0.0482 | 0.0957 | 0.0006 | 3.26 |
| 175 | 4.73 | 0.0077 | 0.0214 | 0.0425 | 0.0003 | 7.32 |
| 176 | 4.75 | 0.0078 | 0.0217 | 0.0431 | 0.0003 | 7.24 |
| 177 | 4.81 | 0.0202 | 0.0562 | 0.1116 | 0.0003 | 2.82 |
| 178 | 4.86 | 0.0163 | 0.0452 | 0.0897 | 0.0000 | 3.52 |
| 179 | 4.95 | 0.0161 | 0.0445 | 0.0882 | 0.0001 | 3.57 |
| 180 | 5.02 | 0.0078 | 0.0213 | 0.0423 | 0.0000 | 7.46 |

Over the whole mesh at 300 K, with the branches numbered by frequency and the means weighted by heat capacity:

| Branch | Mean THz | Heat capacity (kJ/(m³ K)) | Mean speed (km/s) | Mean width (THz) | Particle conductivity (mW/(m K)) |
| --- | --- | --- | --- | --- | --- |
| 1 | 0.24 | 5.3 | 0.445 | 0.1664 | 2.5 |
| 2 | 0.32 | 7.5 | 0.296 | 0.1937 | 1.6 |
| 3 | 0.37 | 7.5 | 0.213 | 0.1818 | 0.3 |
| 4 | 0.42 | 7.6 | 0.262 | 0.1787 | 0.4 |
| 5 | 0.48 | 7.6 | 0.286 | 0.1639 | 1.1 |
| 6 | 0.52 | 7.6 | 0.323 | 0.1871 | 1.2 |
| 7 | 0.56 | 7.6 | 0.262 | 0.2037 | 0.4 |
| 8 | 0.61 | 7.5 | 0.285 | 0.1997 | 0.9 |
| 9 | 0.66 | 7.5 | 0.228 | 0.2130 | 0.4 |
| 10 | 0.70 | 7.5 | 0.269 | 0.1569 | 0.5 |
| 11 | 0.73 | 7.5 | 0.228 | 0.2088 | 0.2 |
| 12 | 0.77 | 7.5 | 0.271 | 0.1889 | 0.3 |
| 13 | 0.80 | 7.5 | 0.263 | 0.1856 | 0.3 |
| 14 | 0.83 | 7.5 | 0.294 | 0.1834 | 0.3 |
| 15 | 0.86 | 7.5 | 0.275 | 0.1915 | 0.2 |
| 16 | 0.89 | 7.5 | 0.276 | 0.1926 | 0.3 |
| 17 | 0.92 | 7.5 | 0.306 | 0.1875 | 0.7 |
| 18 | 0.95 | 7.5 | 0.364 | 0.1759 | 0.8 |
| 19 | 0.98 | 7.5 | 0.240 | 0.1625 | 0.3 |
| 20 | 1.00 | 7.5 | 0.243 | 0.1740 | 0.3 |
| 21 | 1.03 | 7.5 | 0.305 | 0.1740 | 0.4 |
| 22 | 1.06 | 7.5 | 0.284 | 0.1752 | 0.5 |
| 23 | 1.08 | 7.5 | 0.279 | 0.1617 | 0.4 |
| 24 | 1.10 | 7.5 | 0.287 | 0.1461 | 0.4 |
| 25 | 1.13 | 7.5 | 0.209 | 0.1398 | 0.2 |
| 26 | 1.15 | 7.5 | 0.271 | 0.1340 | 0.4 |
| 27 | 1.17 | 7.5 | 0.300 | 0.1368 | 0.5 |
| 28 | 1.19 | 7.5 | 0.209 | 0.1441 | 0.2 |
| 29 | 1.21 | 7.5 | 0.244 | 0.1436 | 0.2 |
| 30 | 1.23 | 7.5 | 0.252 | 0.1315 | 0.3 |
| 31 | 1.25 | 7.5 | 0.267 | 0.1432 | 0.3 |
| 32 | 1.26 | 7.5 | 0.245 | 0.1506 | 0.3 |
| 33 | 1.28 | 7.5 | 0.232 | 0.1430 | 0.2 |
| 34 | 1.29 | 7.5 | 0.261 | 0.1421 | 0.4 |
| 35 | 1.31 | 7.5 | 0.251 | 0.1356 | 0.3 |
| 36 | 1.32 | 7.5 | 0.219 | 0.1455 | 0.3 |
| 37 | 1.35 | 7.5 | 0.216 | 0.1326 | 0.2 |
| 38 | 1.37 | 7.5 | 0.278 | 0.1347 | 0.4 |
| 39 | 1.38 | 7.5 | 0.236 | 0.1268 | 0.2 |
| 40 | 1.40 | 7.5 | 0.315 | 0.1238 | 0.5 |
| 41 | 1.41 | 7.5 | 0.231 | 0.1281 | 0.2 |
| 42 | 1.43 | 7.5 | 0.281 | 0.1172 | 0.5 |
| 43 | 1.44 | 7.5 | 0.281 | 0.1295 | 0.4 |
| 44 | 1.46 | 7.5 | 0.272 | 0.1298 | 0.4 |
| 45 | 1.48 | 7.5 | 0.257 | 0.1232 | 0.3 |
| 46 | 1.49 | 7.5 | 0.247 | 0.1157 | 0.3 |
| 47 | 1.51 | 7.5 | 0.239 | 0.1261 | 0.3 |
| 48 | 1.52 | 7.5 | 0.210 | 0.1329 | 0.2 |
| 49 | 1.53 | 7.5 | 0.254 | 0.1240 | 0.3 |
| 50 | 1.55 | 7.5 | 0.254 | 0.1221 | 0.3 |
| 51 | 1.57 | 7.5 | 0.281 | 0.1204 | 0.3 |
| 52 | 1.58 | 7.5 | 0.268 | 0.1271 | 0.3 |
| 53 | 1.60 | 7.5 | 0.283 | 0.1308 | 0.3 |
| 54 | 1.61 | 7.5 | 0.244 | 0.1341 | 0.3 |
| 55 | 1.63 | 7.5 | 0.228 | 0.1257 | 0.2 |
| 56 | 1.64 | 7.5 | 0.298 | 0.1285 | 0.3 |
| 57 | 1.66 | 7.5 | 0.258 | 0.1235 | 0.4 |
| 58 | 1.67 | 7.5 | 0.200 | 0.1417 | 0.2 |
| 59 | 1.68 | 7.5 | 0.263 | 0.1265 | 0.3 |
| 60 | 1.70 | 7.5 | 0.246 | 0.1216 | 0.3 |
| 61 | 1.72 | 7.5 | 0.276 | 0.1286 | 0.4 |
| 62 | 1.74 | 7.5 | 0.258 | 0.1220 | 0.4 |
| 63 | 1.75 | 7.5 | 0.272 | 0.1250 | 0.3 |
| 64 | 1.77 | 7.5 | 0.220 | 0.1331 | 0.2 |
| 65 | 1.79 | 7.5 | 0.260 | 0.1231 | 0.4 |
| 66 | 1.80 | 7.5 | 0.234 | 0.1284 | 0.3 |
| 67 | 1.82 | 7.5 | 0.303 | 0.1224 | 0.5 |
| 68 | 1.84 | 7.5 | 0.256 | 0.1282 | 0.3 |
| 69 | 1.85 | 7.5 | 0.236 | 0.1348 | 0.3 |
| 70 | 1.87 | 7.5 | 0.259 | 0.1281 | 0.3 |
| 71 | 1.89 | 7.5 | 0.255 | 0.1362 | 0.2 |
| 72 | 1.91 | 7.5 | 0.246 | 0.1296 | 0.3 |
| 73 | 1.92 | 7.5 | 0.243 | 0.1458 | 0.3 |
| 74 | 1.94 | 7.5 | 0.269 | 0.1330 | 0.3 |
| 75 | 1.96 | 7.5 | 0.261 | 0.1400 | 0.3 |
| 76 | 1.97 | 7.5 | 0.244 | 0.1360 | 0.2 |
| 77 | 1.99 | 7.5 | 0.237 | 0.1369 | 0.2 |
| 78 | 2.01 | 7.5 | 0.292 | 0.1320 | 0.4 |
| 79 | 2.02 | 7.5 | 0.217 | 0.1359 | 0.2 |
| 80 | 2.04 | 7.5 | 0.242 | 0.1316 | 0.2 |
| 81 | 2.05 | 7.5 | 0.250 | 0.1518 | 0.2 |
| 82 | 2.07 | 7.5 | 0.238 | 0.1514 | 0.2 |
| 83 | 2.09 | 7.5 | 0.211 | 0.1642 | 0.2 |
| 84 | 2.11 | 7.5 | 0.254 | 0.1472 | 0.3 |
| 85 | 2.13 | 7.5 | 0.302 | 0.1414 | 0.5 |
| 86 | 2.14 | 7.5 | 0.251 | 0.1564 | 0.3 |
| 87 | 2.16 | 7.5 | 0.283 | 0.1588 | 0.3 |
| 88 | 2.18 | 7.5 | 0.221 | 0.1490 | 0.2 |
| 89 | 2.19 | 7.5 | 0.234 | 0.1588 | 0.2 |
| 90 | 2.21 | 7.5 | 0.240 | 0.1660 | 0.2 |
| 91 | 2.22 | 7.5 | 0.194 | 0.1670 | 0.1 |
| 92 | 2.24 | 7.5 | 0.235 | 0.1547 | 0.2 |
| 93 | 2.26 | 7.5 | 0.213 | 0.1667 | 0.2 |
| 94 | 2.27 | 7.5 | 0.203 | 0.1669 | 0.2 |
| 95 | 2.29 | 7.5 | 0.245 | 0.1497 | 0.3 |
| 96 | 2.30 | 7.5 | 0.214 | 0.1403 | 0.2 |
| 97 | 2.32 | 7.5 | 0.228 | 0.1395 | 0.3 |
| 98 | 2.35 | 7.5 | 0.255 | 0.1333 | 0.4 |
| 99 | 2.36 | 7.5 | 0.246 | 0.1170 | 0.3 |
| 100 | 2.38 | 7.5 | 0.301 | 0.1301 | 0.7 |
| 101 | 2.40 | 7.5 | 0.208 | 0.1614 | 0.3 |
| 102 | 2.42 | 7.5 | 0.259 | 0.1456 | 0.3 |
| 103 | 2.44 | 7.5 | 0.234 | 0.1478 | 0.3 |
| 104 | 2.47 | 7.5 | 0.324 | 0.1404 | 0.5 |
| 105 | 2.49 | 7.5 | 0.284 | 0.1287 | 0.4 |
| 106 | 2.50 | 7.5 | 0.290 | 0.1302 | 0.6 |
| 107 | 2.53 | 7.5 | 0.281 | 0.1337 | 0.5 |
| 108 | 2.55 | 7.5 | 0.305 | 0.1365 | 0.7 |
| 109 | 2.58 | 7.4 | 0.264 | 0.1099 | 0.6 |
| 110 | 2.60 | 7.4 | 0.234 | 0.1170 | 0.4 |
| 111 | 2.64 | 7.4 | 0.267 | 0.1513 | 0.8 |
| 112 | 2.68 | 7.4 | 0.185 | 0.1863 | 0.4 |
| 113 | 2.72 | 7.4 | 0.182 | 0.1559 | 0.3 |
| 114 | 2.75 | 7.4 | 0.157 | 0.1594 | 0.4 |
| 115 | 2.78 | 7.4 | 0.149 | 0.1917 | 0.1 |
| 116 | 2.92 | 7.4 | 0.347 | 0.2774 | 0.3 |
| 117 | 3.18 | 7.4 | 0.122 | 0.0958 | 0.1 |
| 118 | 3.21 | 7.4 | 0.110 | 0.2368 | 0.1 |
| 119 | 3.33 | 7.4 | 0.206 | 0.0674 | 0.5 |
| 120 | 3.44 | 7.4 | 0.200 | 0.0555 | 0.4 |
| 121 | 3.48 | 7.4 | 0.142 | 0.0533 | 0.5 |
| 122 | 3.53 | 7.4 | 0.203 | 0.0441 | 0.6 |
| 123 | 3.59 | 7.4 | 0.154 | 0.0460 | 0.3 |
| 124 | 3.61 | 7.3 | 0.138 | 0.0489 | 0.4 |
| 125 | 3.63 | 7.3 | 0.119 | 0.0501 | 0.1 |
| 126 | 3.67 | 7.3 | 0.117 | 0.0533 | 0.2 |
| 127 | 3.71 | 7.3 | 0.119 | 0.0486 | 0.2 |
| 128 | 3.73 | 7.3 | 0.165 | 0.0501 | 0.5 |
| 129 | 3.75 | 7.3 | 0.140 | 0.0450 | 0.3 |
| 130 | 3.78 | 7.3 | 0.160 | 0.0426 | 0.4 |
| 131 | 3.80 | 7.3 | 0.186 | 0.0434 | 0.5 |
| 132 | 3.82 | 7.3 | 0.162 | 0.0425 | 0.3 |
| 133 | 3.83 | 7.3 | 0.131 | 0.0427 | 0.2 |
| 134 | 3.85 | 7.3 | 0.129 | 0.0422 | 0.2 |
| 135 | 3.87 | 7.3 | 0.159 | 0.0421 | 0.3 |
| 136 | 3.89 | 7.3 | 0.160 | 0.0414 | 0.3 |
| 137 | 3.90 | 7.3 | 0.166 | 0.0402 | 0.4 |
| 138 | 3.91 | 7.3 | 0.147 | 0.0400 | 0.3 |
| 139 | 3.93 | 7.3 | 0.170 | 0.0379 | 0.4 |
| 140 | 3.94 | 7.3 | 0.109 | 0.0379 | 0.2 |
| 141 | 3.96 | 7.3 | 0.140 | 0.0388 | 0.3 |
| 142 | 3.98 | 7.3 | 0.116 | 0.0374 | 0.2 |
| 143 | 3.99 | 7.3 | 0.125 | 0.0368 | 0.2 |
| 144 | 4.01 | 7.3 | 0.129 | 0.0359 | 0.3 |
| 145 | 4.02 | 7.3 | 0.154 | 0.0359 | 0.3 |
| 146 | 4.04 | 7.3 | 0.176 | 0.0351 | 0.6 |
| 147 | 4.06 | 7.3 | 0.144 | 0.0349 | 0.4 |
| 148 | 4.07 | 7.3 | 0.162 | 0.0349 | 0.4 |
| 149 | 4.09 | 7.3 | 0.140 | 0.0378 | 0.3 |
| 150 | 4.10 | 7.3 | 0.148 | 0.0371 | 0.3 |
| 151 | 4.12 | 7.3 | 0.174 | 0.0383 | 0.5 |
| 152 | 4.13 | 7.3 | 0.136 | 0.0395 | 0.3 |
| 153 | 4.14 | 7.3 | 0.143 | 0.0384 | 0.3 |
| 154 | 4.16 | 7.3 | 0.151 | 0.0372 | 0.4 |
| 155 | 4.17 | 7.3 | 0.144 | 0.0378 | 0.3 |
| 156 | 4.18 | 7.3 | 0.126 | 0.0386 | 0.2 |
| 157 | 4.19 | 7.3 | 0.166 | 0.0362 | 0.4 |
| 158 | 4.21 | 7.3 | 0.148 | 0.0371 | 0.4 |
| 159 | 4.22 | 7.3 | 0.132 | 0.0364 | 0.3 |
| 160 | 4.23 | 7.3 | 0.132 | 0.0380 | 0.3 |
| 161 | 4.25 | 7.3 | 0.158 | 0.0354 | 0.3 |
| 162 | 4.27 | 7.3 | 0.149 | 0.0352 | 0.4 |
| 163 | 4.28 | 7.3 | 0.157 | 0.0348 | 0.5 |
| 164 | 4.30 | 7.3 | 0.187 | 0.0343 | 0.6 |
| 165 | 4.32 | 7.3 | 0.182 | 0.0348 | 0.5 |
| 166 | 4.34 | 7.3 | 0.217 | 0.0316 | 0.7 |
| 167 | 4.35 | 7.3 | 0.207 | 0.0346 | 0.7 |
| 168 | 4.37 | 7.3 | 0.231 | 0.0344 | 0.9 |
| 169 | 4.39 | 7.3 | 0.161 | 0.0382 | 0.4 |
| 170 | 4.42 | 7.2 | 0.242 | 0.0361 | 0.8 |
| 171 | 4.44 | 7.2 | 0.252 | 0.0394 | 0.9 |
| 172 | 4.46 | 7.2 | 0.281 | 0.0404 | 1.1 |
| 173 | 4.49 | 7.2 | 0.269 | 0.0424 | 0.9 |
| 174 | 4.52 | 7.2 | 0.314 | 0.0445 | 1.1 |
| 175 | 4.55 | 7.2 | 0.325 | 0.0369 | 1.7 |
| 176 | 4.58 | 7.2 | 0.340 | 0.0396 | 1.8 |
| 177 | 4.61 | 7.2 | 0.335 | 0.0432 | 1.2 |
| 178 | 4.65 | 7.2 | 0.391 | 0.0442 | 1.6 |
| 179 | 4.71 | 7.2 | 0.474 | 0.0380 | 2.9 |
| 180 | 4.76 | 7.2 | 0.443 | 0.0361 | 2.3 |

The heat capacity comes to 1.33 MJ/(m³ K), and the last column to 0.0800 W/(m K). The mean mode moves at 0.23 km/s and has a width of 0.11 THz, against a mean spacing between branches of 5.01/180 = 0.028 THz. Weighted by the particle conductivity, the median speed is 0.46 km/s, the median lifetime 3.0 ps and the median mean free path 1.2 nm.

### The conductivity

Conductivities are in W/(m K). x, y and z are the Cartesian axes in which the conventional cell's unit vectors are a = (1.000, 0.000, −0.004), b = (0.000, 1.000, 0.000), c = (−0.170, 0.000, 0.985).

| T (K) | xx | yy | zz | yz | xz | xy | Mean as particles | Mean between branches | Mean in total | Width ÷ frequency, capped at 100%, mean by heat capacity |
| --- | --- | --- | --- | --- | --- | --- | --- | --- | --- | --- |
| 50 | 0.501 | 0.798 | 0.191 | 0.000 | −0.020 | 0.000 | 0.277 | 0.219 | 0.496 | 1.8% |
| 100 | 0.530 | 0.734 | 0.225 | 0.000 | −0.014 | 0.000 | 0.199 | 0.297 | 0.496 | 2.9% |
| 150 | 0.504 | 0.648 | 0.237 | 0.000 | −0.011 | 0.000 | 0.148 | 0.315 | 0.463 | 4.2% |
| 200 | 0.475 | 0.583 | 0.243 | 0.000 | −0.010 | 0.000 | 0.116 | 0.318 | 0.434 | 5.5% |
| 300 | 0.428 | 0.498 | 0.245 | 0.000 | −0.008 | 0.000 | 0.080 | 0.311 | 0.391 | 8.1% |
| 400 | 0.394 | 0.443 | 0.244 | 0.000 | −0.007 | 0.000 | 0.061 | 0.299 | 0.360 | 10.6% |
| 500 | 0.367 | 0.405 | 0.240 | 0.000 | −0.006 | 0.000 | 0.049 | 0.288 | 0.337 | 13.1% |
| 600 | 0.346 | 0.375 | 0.236 | 0.000 | −0.005 | 0.000 | 0.041 | 0.278 | 0.319 | 15.6% |
| 750 | 0.320 | 0.342 | 0.228 | 0.000 | −0.004 | 0.000 | 0.033 | 0.264 | 0.297 | 19.1% |
| 900 | 0.300 | 0.317 | 0.221 | 0.000 | −0.004 | 0.000 | 0.027 | 0.252 | 0.279 | 22.3% |

At 300 K the principal values are 0.245, 0.429 and 0.498, and the terms between branches give 80% of the mean. From 300 to 600 K the mean goes as T to the power −0.29, where particles with a classical heat capacity would give −1. The value at 50 K hangs on few modes, and is the least sure.

With the heat capacity C, the mean conductivity gives the diffusivity κ/C, which sets how fast a change of temperature spreads, and the effusivity √(κC), which sets how much heat a surface takes up.

| T (K) | κ (W/(m K)) | C (MJ/(m³ K)) | Diffusivity (mm²/s) | Effusivity (W √s/(m² K)) |
| --- | --- | --- | --- | --- |
| 100 | 0.496 | 1.18 | 0.421 | 770 |
| 300 | 0.391 | 1.33 | 0.293 | 720 |
| 600 | 0.319 | 1.35 | 0.236 | 660 |

### Which phonons carry it

| Frequency (THz) | Particle conductivity at 300 K (mW/(m K)) |
| --- | --- |
| 0.00 to 0.25 | 3.8 |
| 0.25 to 0.50 | 4.0 |
| 0.50 to 0.75 | 2.3 |
| 0.75 to 1.00 | 3.5 |
| 1.00 to 1.25 | 3.4 |
| 1.25 to 1.51 | 5.3 |
| 1.51 to 1.76 | 4.6 |
| 1.76 to 2.01 | 4.3 |
| 2.01 to 2.26 | 3.8 |
| 2.26 to 2.51 | 4.5 |
| 2.51 to 2.76 | 4.0 |
| 2.76 to 3.01 | 0.5 |
| 3.01 to 3.26 | 0.4 |
| 3.26 to 3.51 | 1.5 |
| 3.51 to 3.76 | 2.6 |
| 3.76 to 4.02 | 4.2 |
| 4.02 to 4.27 | 6.4 |
| 4.27 to 4.52 | 8.7 |
| 4.52 to 4.77 | 9.9 |
| 4.77 to 5.02 | 2.2 |

| Mean free path up to (nm) | Share of the particle conductivity |
| --- | --- |
| 0.12 | 0.5% |
| 0.24 | 3.7% |
| 0.48 | 15.7% |
| 0.96 | 41.6% |
| 1.9 | 72.0% |
| 3.9 | 90.8% |
| 7.7 | 96.5% |
| 15 | 96.5% |

Walls a distance L apart add a rate of about v/L to each mode. This is the mean conductivity with them, taking the terms between branches as unchanged, beside that of an isotopically pure crystal.

| T (K) | Large crystal | L = 10 nm | L = 30 nm | L = 100 nm | L = 1,000 nm | No isotopes |
| --- | --- | --- | --- | --- | --- | --- |
| 100 | 0.496 | 0.441 | 0.470 | 0.486 | 0.495 | 0.503 |
| 300 | 0.391 | 0.379 | 0.386 | 0.389 | 0.390 | 0.392 |
| 600 | 0.319 | 0.315 | 0.318 | 0.318 | 0.319 | 0.319 |

### Convergence

At 300 K, as means over directions in W/(m K):

| Run | Wave vectors | Range of the constants (Å) | As particles | Between branches | Total |
| --- | --- | --- | --- | --- | --- |
| Main | 78 | 6.65 | 0.080 | 0.311 | 0.391 |
| Coarser mesh | 32 | 6.65 | 0.073 | 0.314 | 0.386 |
| Coarser mesh and shorter range | 32 | 5.45 | 0.104 | 0.317 | 0.421 |

The conductivity of ordering F2-48 by mesh, at 300 K in W/(m K):

| Run | Wave vectors | Of those, on the line through Γ along the cell's longest repeat | Along that repeat | Along a | Along b | Along c | Mean | Largest share of the particle part in one mode and its images |
| --- | --- | --- | --- | --- | --- | --- | --- | --- |
| Main | 78 | 1 | 0.245 | 0.428 | 0.498 | 0.253 | 0.391 | 2% |
| Second run | 108 | 3 | 0.264 | 0.437 | 0.470 | 0.274 | 0.390 | 4% |
| Third run | 306 | 3 | 0.254 | 0.435 | 0.505 | 0.263 | 0.398 | 1% |

The runs' differences give an error bar on the mean at 300 K. Where the finer mesh gives more, what a mesh misses is taken to go as its spacing.

| Source | Arithmetic | Change (W/(m K)) |
| --- | --- | --- |
| Mesh, carried on to an endless one | (0.391 − 0.386)/(∛(78/32) − 1) | 0.014 |
| Range of the constants | 0.421 − 0.386 | 0.035 |

The root of the sum of their squares is 0.038 W/(m K).

A finite mesh misses the longest sound waves, and relaxation times treat collisions that keep the crystal momentum as if they resisted the flow. Both tend to make the value too low, and leaving out four-phonon scattering and defects makes it too high.

## The polymorph's values

| T (K) | Mean over directions (W/(m K)) | Share from coherence between branches | Spread among orderings |
| --- | --- | --- | --- |
| 100 | 0.477 | 61% | 0.016 |
| 200 | 0.419 | 74% | 0.012 |
| 300 | 0.380 | 80% | 0.0088 |
| 600 | 0.313 | 88% | 0.0045 |
| 900 | 0.276 | 91% | 0.0029 |

At 300 K the mean is 0.38 ± 0.03 W/(m K). That bar is the mean's alone, and covers the mesh and the range of the third-order constants, but those constants weren't tested against DFT for ordering F2-184 or ordering F2-48. It doesn't cover the harmonic supercell's size, four-phonon scattering, the shift of frequencies with temperature or defects, which may matter more.

At 300 K ordering F2-184 conducts 0.402, 0.466 and 0.251 W/(m K) along its conventional axes a, b and c. Half of its particle part comes from mean free paths under 0.99 nm, and grains of 30 nm would bring the average over the orderings down to 0.376 W/(m K).

The error bar is the weighted mean of the orderings' own, which are 0.028 for ordering F2-184 and 0.038 for ordering F2-48. The main mesh of ordering F2-184 misses the sound waves that run straight along the cell's longest repeat. It gives 0.250 W/(m K) that way at 300 K, against 0.271 on 108 wave vectors and 0.259 on 306 wave vectors, which include them, and the mean goes from 0.373 to 0.382 and 0.376. A mesh that is fine along that line and coarse across it can overstate those waves instead. The bar doesn't cover this, and the anisotropy and the course with temperature in that direction are no surer than these differences. The formula for the coherence counts beating within one layer, chain or molecular unit as flow, even where no force joins that unit to the next. So it can overstate the conductivity across weak bonds, and with it the mean, which the bar doesn't cover. In ordering F2-184 the modes' widths at 300 K average 8% of their frequencies, counting none as over 100%, and modes wider than their frequency hold 0.5% of the heat capacity. The theory takes the widths to be small, so the value is far rougher than its bar. This is the lattice's part alone. If it is a metal, as in the DFT that relaxed it, the electrons carry heat too and scatter the phonons, and both are left out. The main mesh of ordering F2-48 misses the sound waves that run straight along the cell's longest repeat. It gives 0.245 W/(m K) that way at 300 K, against 0.264 on 108 wave vectors and 0.254 on 306 wave vectors, which include them, and the mean goes from 0.391 to 0.390 and 0.398. A mesh that is fine along that line and coarse across it can overstate those waves instead. The bar doesn't cover this, and the anisotropy and the course with temperature in that direction are no surer than these differences. In ordering F2-48 the modes' widths at 300 K average 8% of their frequencies, counting none as over 100%, and modes wider than their frequency hold 0.2% of the heat capacity. The theory takes the widths to be small, so the value is far rougher than its bar. For these phonons DFT's structure of ordering F2-48 was relaxed afresh in the learned potential, which changed it by −4.2% in volume and up to 0.33 Å in an atom's place. The phonons are those of the result, which can differ from the search's structure too. With the force constants interpolated between the supercell's own wave vectors, ordering F2-48 has imaginary modes down to 0.21i THz, which are left out of any sum that meets them. At q = (0, 4/9, 0) in the conventional cell's reciprocal axes, interpolation gives 0.21i THz, and a supercell that holds that wave vector gives 0.21i THz. So the potential has a weak instability there, and values that hang on the lowest modes are unsure. In ordering F2-184 45% of the rms force at 600 K isn't harmonic, so its values at that temperature and above are rough. For Tl in ordering F2-184 42% of the rms force isn't harmonic at 300 K, so that element's motion is rough from there. In ordering F2-48 48% of the rms force at 600 K isn't harmonic, so its values at that temperature and above are rough. For Tl in ordering F2-48 45% of the rms force isn't harmonic at 300 K, so that element's motion is rough from there. The values are for a perfect crystal, and assume that the phase survives at each temperature.

## Warnings and later runs

These are from the report's output for this calculation, and apply here too.

The mesh misses the longest sound waves, which its part of the bar doesn't cover. The Lorentzian lines also overstate the terms between branches, most of all when hot.
